# Powder patterns and thermal motion: KAsPo3, polymorph S4

DFT here is VASP in r²SCAN+rVV10.

The nominal charges in KAsPo3 are K +1, As +5 and Po -2.

Conventional cell of polymorph S4 in DFT, without thermal expansion
| Space group | a (Å) | b | c | α (°) | β | γ |
| --- | --- | --- | --- | --- | --- | --- |
| P1 | 6.548 | 9.540 | 17.942 | 96.3 | 91.1 | 95.1 |

Its highest X-ray peaks from 2θ = 3.1° to 70°, simulated for a wavelength of 1.5406 Å and lines 0.12° wide, each given by the reflection that adds the most at its top
| h k l | d (Å) | 2θ (°) | Peak's height (highest = 100) |
| --- | --- | --- | --- |
| 0 1 2 | 6.146 | 14.40 | 35 |
| 0 2 1 | 4.442 | 19.97 | 100 |
| 2 0 1 | 3.190 | 27.95 | 29 |
| 0 2 −5 | 3.012 | 29.63 | 78 |
| 0 0 6 | 2.971 | 30.05 | 47 |
| 2 1 1 | 2.925 | 30.53 | 27 |

Limits and warnings
Texture, absorption, anomalous scattering and diffuse scattering are left out.
The peaks' angles have no error bar, since PET-MAD's relaxed structure is too far from DFT's for their lines to be compared.
No thermal factors or expansion could be calculated for S4, since too many of its interpolated phonons in PET-MAD are imaginary.
No neutron scattering length is tabulated for Po in pymatgen, so there is no neutron pattern.

Potential
The potential here is PET-MAD (pet-mad-s v1.6.0), an open one that learned r²SCAN and covers these elements. It has no spin–orbit coupling, and no bar covers that. Po is given a mass of 208.98, and the heat and damage of radioactive decay are left out.
